# A search for the first reaction for F1-2: Sr6Ti3Ge2RuO18

Its self-consistent runs, the preliminary ones and those for corrections included. Energies and band edges depend on the cutoff and k-points, and different programs and functionals share no zero
| Program | Functional | Cutoff (eV) | Cell | Å³/atom | k-points | Energy (eV) | Pressure (GPa) | Largest force (eV/Å) |
| --- | --- | --- | --- | --- | --- | --- | --- | --- |
| VASP | r2scan+rvv10 (spin) | 500 | Sr2Ge1Ti1O6 | 11.342 | 8 | −132.63279 |  | 0.0613 |
| VASP | r2scan+rvv10 | 600 | Sr2Ge1Ti1O6 | 11.366 | 4 | −132.63808 | 0.004 | 0.0018 |
| VASP | r2scan+rvv10 | 600 | Sr2Ge1Ti1O6 | 11.366 | 16 | −132.65443 | −0.019 | 0.0035 |
| VASP | r2scan+rvv10 (spin) | 500 | O24Ru4Sr8Ti4 | 11.975 | 6 | −567.20354 |  | 0.0271 |
| VASP | r2scan+rvv10 (spin) | 600 | O24Ru4Sr8Ti4 | 11.902 | 6 | −567.34636 | −0.055 | 0.0032 |
| VASP | r2scan+rvv10 | 500 | O24Ru4Sr8Ti4 | 11.902 | 9 | −565.90505 |  | 0.0845 |
| VASP | r2scan+rvv10 (spin) | 500 | O24Ru4Sr8Ti4 | 11.902 | 9 | −567.34692 |  | 0.0762 |
| VASP | r2scan+rvv10 (spin) | 500 | O24Ru4Sr8Ti4 | 11.902 | 15 | −566.83254 |  | 0.4038 |
| VASP | r2scan+rvv10 (spin) | 500 | O24Ru4Sr8Ti4 | 11.902 | 9 | −566.64911 |  | 0.1723 |
| VASP | r2scan+rvv10 (spin) | 600 | O24Ru4Sr8Ti4 | 11.900 | 10 | −566.96105 | −0.019 | 0.0050 |
| VASP | r2scan+rvv10 (spin) | 600 | O24Ru4Sr8Ti4 | 11.902 | 20 | −567.44341 | −0.068 | 0.0203 |
| VASP | r2scan+rvv10 (spin) | 600 | O24Ru4Sr8Ti4 | 11.900 | 33 | −566.98760 | 0.004 | 0.1776 |
| VASP | r2scan+rvv10 (spin) | 600 | O24Ru4Sr8Ti4 | 11.901 | 33 | −567.00287 | −0.004 | 0.0032 |
| VASP | r2scan+rvv10 | 600 | C1O2 | 650.000 | 1 | −25.19197 | −0.000 | 0.0070 |
| VASP | r2scan+rvv10 | 600 | C1O2 | 650.000 | 1 | −25.19197 | −0.000 | 0.0072 |
| VASP | r2scan+rvv10 (spin) | 500 | C4O8 | 17.268 | 4 | −101.83379 |  | 0.3835 |
| VASP | r2scan+rvv10 | 600 | C4O8 | 13.412 | 4 | −102.13508 | −0.073 | 0.0234 |
| VASP | r2scan+rvv10 | 600 | C4O8 | 13.446 | 4 | −102.13466 | −0.009 | 0.0006 |
| VASP | r2scan+rvv10 | 600 | C4O8 | 13.446 | 15 | −102.13500 | −0.185 | 0.0004 |
| VASP | r2scan+rvv10 (spin) | 500 | C4O8 | 14.733 | 6 | −102.00402 |  | 0.3249 |
| VASP | r2scan+rvv10 | 600 | C4O8 | 13.441 | 4 | −102.13432 | −0.039 | 0.0099 |
| VASP | r2scan+rvv10 | 600 | C4O8 | 13.441 | 15 | −102.13514 | −0.208 | 0.0097 |
| VASP | r2scan+rvv10 (spin) | 500 | C2O4 | 14.759 | 18 | −50.96311 |  | 0.3321 |
| VASP | r2scan+rvv10 | 600 | C2O4 | 13.429 | 15 | −51.01568 | −0.078 | 0.0307 |
| VASP | r2scan+rvv10 | 600 | C2O4 | 13.429 | 60 | −51.01582 | −0.232 | 0.0301 |
| VASP | r2scan+rvv10 (spin) | 500 | Ge2O4 | 9.317 | 24 | −61.27382 |  | 0.2154 |
| VASP | r2scan+rvv10 | 600 | Ge2O4 | 9.285 | 16 | −61.29690 | −0.192 | 0.0018 |
| VASP | r2scan+rvv10 | 600 | Ge2O4 | 9.285 | 72 | −61.30058 | 0.066 | 0.0069 |
| VASP | r2scan+rvv10 (spin) | 500 | Ru2O4 | 10.396 | 15 | −80.16348 |  | 0.1386 |
| VASP | r2scan+rvv10 | 600 | Ru2O4 | 10.327 | 24 | −80.19025 | −0.016 | 0.0177 |
| VASP | r2scan+rvv10 (spin) | 500 | Ru2O4 | 10.327 | 33 | −80.16431 |  | 0.0301 |
| VASP | r2scan+rvv10 | 500 | Ru2O4 | 10.327 | 33 | −80.16432 |  | 0.0307 |
| VASP | r2scan+rvv10 (spin) | 500 | Ru2O4 | 10.327 | 33 | −80.23112 |  | 0.1119 |
| VASP | r2scan+rvv10 (spin) | 500 | Ru4O8 | 10.327 | 18 | −160.34612 |  | 0.3555 |
| VASP | r2scan+rvv10 (spin) | 500 | Ru4O8 | 10.327 | 32 | −160.32042 |  | 0.1980 |
| VASP | r2scan+rvv10 (spin) | 500 | Ru4O8 | 10.327 | 17 | −160.34829 |  | 0.3840 |
| VASP | r2scan+rvv10 (spin) | 600 | Ru4O8 | 10.333 | 13 | −160.41009 | 0.021 | 0.0025 |
| VASP | r2scan+rvv10 (spin) | 600 | Ru4O8 | 10.324 | 13 | −160.40812 | −0.027 | 0.0008 |
| VASP | r2scan+rvv10 (spin) | 600 | Ru2O4 | 10.422 | 24 | −80.24957 | 0.023 | 0.0257 |
| VASP | r2scan+rvv10 (spin) | 600 | Ru2O4 | 10.422 | 84 | −80.25477 | −0.007 | 0.0274 |
| VASP | r2scan+rvv10 (spin) | 500 | Sr4C4O12 | 12.900 | 10 | −236.97039 |  | 0.2003 |
| VASP | r2scan+rvv10 | 600 | Sr4C4O12 | 12.672 | 8 | −237.03718 | 0.018 | 0.0065 |
| VASP | r2scan+rvv10 | 600 | Sr4C4O12 | 12.672 | 24 | −237.03838 | −0.060 | 0.0082 |
| VASP | r2scan+rvv10 (spin) | 500 | Sr2Ti2O6 | 11.924 | 12 | −138.81966 |  | 0.0113 |
| VASP | r2scan+rvv10 | 600 | Sr2Ti2O6 | 11.824 | 6 | −138.82497 | 0.016 | 0.0024 |
| VASP | r2scan+rvv10 | 600 | Sr2Ti2O6 | 11.824 | 27 | −138.84486 | −0.047 | 0.0079 |
| VASP | r2scan+rvv10 (spin) | 500 | Sr1Ti1O3 | 11.953 | 10 | −69.40312 |  | 0.0000 |
| VASP | r2scan+rvv10 | 600 | Sr1Ti1O3 | 11.838 | 8 | −69.41025 | 0.042 | 0.0000 |
| VASP | r2scan+rvv10 | 600 | Sr1Ti1O3 | 11.838 | 28 | −69.42068 | −0.004 | 0.0000 |
| VASP | r2scan+rvv10 (spin) | 500 | Sr4Ti4Ge4O20 | 12.851 | 7 | −399.94083 |  | 0.1752 |
| VASP | r2scan+rvv10 | 600 | Sr4Ti4Ge4O20 | 12.662 | 6 | −400.04011 | 0.076 | 0.0237 |
| VASP | r2scan+rvv10 | 600 | Sr4Ti4Ge4O20 | 12.662 | 20 | −400.04421 | 0.063 | 0.0269 |
